# Ordering by a cluster expansion and Monte Carlo: Sr3Y13Al4

DFT here is VASP in r²SCAN+rVV10.

## The cells

The lattice of Sr3Y13Al4 (F3), in its primitive cell (Å, degrees and fractional coordinates), with the shared sites' fillings Sr 0.188, Y 0.812
Cm; a 3.740, b 6.631, c 25.911, α 92.6, β 90.0, γ 106.4
Al 0.686 0.371 0.115
Sr/Y 0.739 0.478 0.598
Sr/Y 0.221 0.442 0.351
Al 0.491 0.982 0.927
Al 0.880 0.761 0.296
Sr/Y 0.153 0.306 0.877
Sr/Y 0.013 0.025 0.155
Sr/Y 0.010 0.020 0.642
Sr/Y 0.488 0.975 0.388
Sr/Y 0.811 0.622 0.962
Sr/Y 0.356 0.712 0.072
Al 0.413 0.825 0.553
Sr/Y 0.810 0.621 0.466
Sr/Y 0.087 0.173 0.019
Sr/Y 0.589 0.178 0.762
Sr/Y 0.080 0.160 0.503
Sr/Y 0.564 0.128 0.263
Sr/Y 0.887 0.774 0.834
Sr/Y 0.285 0.570 0.207
Sr/Y 0.310 0.619 0.714

The last line of VASP's OSZICAR on the fine mesh, in eV for the primitive cell
F3-1, 20 atoms: 1 F= -.34888934E+03 E0= -.34883105E+03  d E =-.116590E+00
F3-3, 60 atoms: 1 F= -.10464889E+04 E0= -.10463211E+04  d E =-.335445E+00
F3-6, 60 atoms: 1 F= -.10464384E+04 E0= -.10462689E+04  d E =-.339001E+00
F3-29, 60 atoms: 1 F= -.10460225E+04 E0= -.10458553E+04  d E =-.334385E+00
O5, 20 atoms: 1 F= -.34847709E+03 E0= -.34842191E+03  d E =-.110354E+00
O6, 20 atoms: 1 F= -.34844162E+03 E0= -.34838393E+03  d E =-.115374E+00
O7, 20 atoms: 1 F= -.34842608E+03 E0= -.34836508E+03  d E =-.122013E+00
O8, 20 atoms: 1 F= -.34841750E+03 E0= -.34835342E+03  d E =-.128170E+00
O9, 20 atoms: 1 F= -.34832413E+03 E0= -.34826625E+03  d E =-.115775E+00
O10, 20 atoms: 1 F= -.34827891E+03 E0= -.34821679E+03  d E =-.124247E+00
O11, 20 atoms: 1 F= -.34811267E+03 E0= -.34805161E+03  d E =-.122124E+00
O12, 20 atoms: 1 F= -.34800432E+03 E0= -.34794323E+03  d E =-.122187E+00
O13, 20 atoms: 1 F= -.34797890E+03 E0= -.34791581E+03  d E =-.126184E+00
O14, 20 atoms: 1 F= -.34793234E+03 E0= -.34787847E+03  d E =-.107732E+00
O15, 20 atoms: 1 F= -.34784614E+03 E0= -.34778541E+03  d E =-.121468E+00
O16, 20 atoms: 1 F= -.34780613E+03 E0= -.34774932E+03  d E =-.113619E+00
O17, 20 atoms: 1 F= -.34779176E+03 E0= -.34773078E+03  d E =-.121972E+00
O18, 20 atoms: 1 F= -.34777296E+03 E0= -.34770987E+03  d E =-.126174E+00

Orderings in DFT, in meV per atom from the lowest. Those without an earlier name are named O with their rank
| Ordering | Atoms | Space group | Volume (Å³/atom) | Gap in r²SCAN+rVV10 (eV) | DFT | Predicted with it left out |
| --- | --- | --- | --- | --- | --- | --- |
| F3-1 | 20 | Cm | 31.72 | 0.000 | 0.00 | −0.64 |
| F3-3 | 60 | Cm | 31.79 | 0.000 | 2.87 | 4.90 |
| F3-6 | 60 | P1 | 31.75 | 0.000 | 3.74 | 3.58 |
| F3-29 | 60 | P1 | 31.73 | 0.000 | 10.63 | 9.79 |
| O5 | 20 | P1 | 31.44 | 0.000 | 20.46 | 18.77 |
| O6 | 20 | Cm | 31.64 | 0.000 | 22.36 | 23.03 |
| O7 | 20 | Cm | 31.70 | 0.000 | 23.30 | 23.58 |
| O8 | 20 | P1 | 31.67 | 0.000 | 23.88 | 22.79 |
| O9 | 20 | Cm | 31.63 | 0.000 | 28.24 | 31.03 |
| O10 | 20 | Cm | 31.69 | 0.000 | 30.71 | 29.17 |
| O11 | 20 | Cm | 31.43 | 0.000 | 38.97 | 41.01 |
| O12 | 20 | Cm | 31.56 | 0.000 | 44.39 | 42.28 |
| O13 | 20 | Cm | 31.51 | 0.000 | 45.76 | 44.56 |
| O14 | 20 | Cm | 31.20 | 0.000 | 47.63 | 47.77 |
| O15 | 20 | Cm | 31.49 | 0.000 | 52.28 | 51.07 |
| O16 | 20 | Cm | 31.31 | 0.000 | 54.09 | 55.74 |
| O17 | 20 | Cm | 31.32 | 0.000 | 55.01 | 58.18 |
| O18 | 20 | Cm | 31.45 | 0.000 | 56.06 | 55.12 |

## The lowest new orderings as DFT relaxed them

O5: a 3.751, b 6.646, c 26.348, α 93.6, β 90.0, γ 106.4
Al 0.675 0.348 0.118
Sr 0.763 0.528 0.583
Y 0.219 0.437 0.347
Al 0.472 0.939 0.941
Al 0.875 0.749 0.293
Y 0.136 0.267 0.895
Y 0.004 0.006 0.156
Y 0.031 0.062 0.627
Y 0.489 0.975 0.380
Y 0.794 0.585 0.974
Y 0.345 0.687 0.078
Al 0.459 0.917 0.539
Y 0.838 0.676 0.456
Y 0.073 0.142 0.028
Sr 0.590 0.176 0.772
Y 0.105 0.209 0.483
Y 0.558 0.113 0.259
Y 0.869 0.734 0.853
Y 0.276 0.551 0.207
Sr 0.321 0.644 0.713
Energy 20.46 meV per atom.

O6: a 3.753, b 6.647, c 26.528, α 94.4, β 90.0, γ 106.4
Al 0.680 0.359 0.121
Y 0.773 0.546 0.580
Y 0.226 0.449 0.342
Al 0.468 0.934 0.948
Al 0.889 0.775 0.297
Y 0.123 0.242 0.900
Y 0.011 0.019 0.159
Sr 0.037 0.073 0.628
Y 0.499 0.996 0.384
Y 0.792 0.582 0.977
Y 0.348 0.693 0.080
Al 0.434 0.865 0.531
Y 0.824 0.645 0.450
Y 0.075 0.148 0.033
Sr 0.589 0.176 0.766
Y 0.103 0.204 0.494
Y 0.565 0.127 0.261
Sr 0.861 0.717 0.844
Y 0.285 0.569 0.210
Y 0.313 0.626 0.698
Energy 22.36 meV per atom.

O7: a 3.749, b 6.636, c 26.661, α 94.5, β 90.0, γ 106.4
Al 0.685 0.366 0.130
Y 0.752 0.506 0.580
Y 0.230 0.459 0.345
Al 0.471 0.938 0.926
Al 0.894 0.786 0.301
Y 0.142 0.280 0.889
Y 0.008 0.013 0.161
Y 0.027 0.055 0.624
Y 0.502 0.003 0.388
Y 0.808 0.613 0.969
Y 0.340 0.676 0.082
Al 0.425 0.850 0.540
Y 0.820 0.637 0.455
Sr 0.075 0.148 0.027
Sr 0.584 0.165 0.767
Y 0.094 0.188 0.498
Y 0.568 0.134 0.264
Y 0.865 0.726 0.843
Y 0.291 0.579 0.215
Sr 0.310 0.622 0.700
Energy 23.30 meV per atom.

O8: a 3.756, b 6.633, c 26.605, α 94.7, β 90.0, γ 106.4
Al 0.682 0.361 0.105
Y 0.753 0.508 0.583
Y 0.227 0.453 0.347
Al 0.471 0.936 0.934
Al 0.897 0.792 0.309
Y 0.136 0.265 0.891
Y 0.027 0.050 0.153
Y 0.026 0.052 0.627
Y 0.505 0.011 0.393
Y 0.797 0.588 0.970
Y 0.358 0.712 0.074
Al 0.423 0.847 0.542
Y 0.817 0.632 0.457
Y 0.075 0.146 0.020
Sr 0.582 0.159 0.769
Y 0.094 0.189 0.503
Y 0.560 0.117 0.265
Y 0.866 0.725 0.848
Sr 0.292 0.581 0.208
Sr 0.308 0.618 0.705
Energy 23.88 meV per atom.

O9: a 3.755, b 6.588, c 26.789, α 95.1, β 90.0, γ 106.6
Al 0.693 0.383 0.112
Y 0.738 0.475 0.585
Y 0.242 0.481 0.330
Al 0.480 0.957 0.936
Al 0.906 0.809 0.287
Y 0.144 0.286 0.893
Y 0.025 0.047 0.151
Sr 0.013 0.026 0.645
Y 0.514 0.026 0.375
Y 0.806 0.610 0.972
Y 0.362 0.720 0.074
Al 0.408 0.814 0.550
Sr 0.796 0.589 0.453
Y 0.085 0.168 0.023
Y 0.575 0.148 0.789
Y 0.063 0.123 0.501
Y 0.580 0.156 0.253
Y 0.874 0.746 0.850
Y 0.300 0.597 0.200
Sr 0.291 0.582 0.721
Energy 28.24 meV per atom.

O10: a 3.746, b 6.652, c 26.582, α 94.1, β 90.0, γ 106.4
Al 0.320 0.640 0.892
Y 0.249 0.498 0.415
Y 0.778 0.557 0.650
Al 0.530 0.059 0.061
Al 0.110 0.221 0.689
Y 0.873 0.746 0.108
Y 0.977 0.955 0.845
Y 0.978 0.957 0.371
Y 0.501 0.003 0.605
Y 0.204 0.408 0.029
Y 0.645 0.291 0.925
Al 0.577 0.155 0.456
Y 0.183 0.366 0.540
Y 0.925 0.850 0.977
Sr 0.408 0.817 0.242
Y 0.908 0.816 0.497
Y 0.445 0.889 0.732
Sr 0.136 0.273 0.164
Sr 0.713 0.426 0.790
Y 0.685 0.370 0.309
Energy 30.71 meV per atom.

O11: a 3.735, b 6.740, c 25.993, α 90.5, β 90.0, γ 106.1
Al 0.710 0.419 0.117
Y 0.685 0.366 0.617
Sr 0.236 0.469 0.348
Al 0.526 0.052 0.912
Al 0.907 0.812 0.287
Y 0.189 0.376 0.861
Y 0.031 0.060 0.147
Y 0.952 0.902 0.649
Sr 0.490 0.975 0.397
Y 0.851 0.701 0.952
Y 0.373 0.744 0.068
Al 0.353 0.702 0.567
Y 0.763 0.523 0.484
Sr 0.116 0.231 0.012
Y 0.577 0.153 0.749
Y 0.033 0.061 0.524
Y 0.578 0.154 0.251
Y 0.921 0.841 0.828
Y 0.305 0.608 0.203
Y 0.298 0.593 0.728
Energy 38.97 meV per atom.

O12: a 3.735, b 6.647, c 26.586, α 94.6, β 90.0, γ 106.3
Al 0.310 0.619 0.878
Y 0.272 0.544 0.410
Y 0.746 0.492 0.658
Al 0.525 0.049 0.082
Al 0.096 0.191 0.711
Y 0.856 0.713 0.120
Y 0.984 0.969 0.845
Y 0.990 0.981 0.360
Sr 0.483 0.966 0.610
Y 0.188 0.376 0.039
Y 0.654 0.308 0.926
Al 0.598 0.196 0.443
Y 0.204 0.409 0.531
Sr 0.919 0.839 0.981
Y 0.431 0.862 0.228
Y 0.932 0.864 0.487
Y 0.418 0.836 0.741
Y 0.131 0.261 0.166
Y 0.702 0.405 0.793
Sr 0.711 0.422 0.291
Energy 44.39 meV per atom.

O13: a 3.740, b 6.641, c 26.479, α 92.8, β 90.0, γ 106.3
Al 0.681 0.360 0.097
Y 0.755 0.508 0.598
Y 0.205 0.408 0.373
Al 0.483 0.963 0.922
Al 0.847 0.692 0.313
Y 0.153 0.304 0.882
Y 0.018 0.036 0.140
Y 0.029 0.055 0.638
Y 0.474 0.945 0.398
Y 0.809 0.617 0.960
Y 0.356 0.710 0.063
Al 0.432 0.861 0.557
Y 0.824 0.646 0.475
Y 0.081 0.159 0.010
Sr 0.608 0.214 0.763
Y 0.093 0.184 0.505
Sr 0.547 0.093 0.269
Y 0.882 0.761 0.835
Sr 0.282 0.564 0.200
Y 0.334 0.666 0.704
Energy 45.76 meV per atom.

O14: a 3.730, b 6.758, c 25.767, α 91.7, β 90.0, γ 106.0
Al 0.321 0.643 0.885
Y 0.261 0.522 0.391
Y 0.790 0.581 0.653
Al 0.520 0.040 0.064
Al 0.128 0.256 0.706
Sr 0.846 0.691 0.120
Y 0.993 0.987 0.845
Y 0.998 0.997 0.368
Y 0.526 0.052 0.619
Y 0.191 0.383 0.028
Y 0.650 0.299 0.925
Al 0.614 0.227 0.449
Y 0.187 0.375 0.539
Y 0.918 0.836 0.977
Sr 0.380 0.760 0.251
Sr 0.921 0.841 0.499
Y 0.445 0.889 0.740
Y 0.103 0.207 0.159
Y 0.724 0.448 0.794
Y 0.646 0.292 0.285
Energy 47.63 meV per atom.

O15: a 3.755, b 6.597, c 26.622, α 94.8, β 90.0, γ 106.5
Al 0.325 0.650 0.869
Y 0.257 0.513 0.416
Y 0.772 0.543 0.650
Al 0.522 0.045 0.085
Al 0.109 0.219 0.696
Y 0.857 0.714 0.127
Y 0.988 0.977 0.830
Y 0.977 0.954 0.367
Y 0.500 1.000 0.607
Y 0.191 0.381 0.048
Sr 0.653 0.305 0.922
Al 0.582 0.164 0.451
Y 0.190 0.380 0.538
Sr 0.918 0.837 0.983
Y 0.421 0.843 0.236
Y 0.917 0.833 0.495
Y 0.434 0.868 0.729
Y 0.128 0.255 0.171
Y 0.713 0.425 0.782
Sr 0.698 0.397 0.297
Energy 52.28 meV per atom.

O16: a 3.729, b 6.752, c 25.879, α 90.7, β 90.0, γ 106.0
Al 0.708 0.413 0.111
Sr 0.689 0.375 0.611
Y 0.228 0.455 0.335
Al 0.514 0.026 0.934
Al 0.898 0.794 0.289
Sr 0.187 0.372 0.871
Y 0.035 0.067 0.151
Y 0.952 0.901 0.647
Y 0.493 0.985 0.380
Y 0.838 0.675 0.969
Y 0.381 0.760 0.072
Al 0.375 0.748 0.559
Sr 0.769 0.535 0.462
Y 0.113 0.224 0.020
Y 0.575 0.148 0.750
Y 0.026 0.048 0.506
Y 0.577 0.152 0.257
Y 0.929 0.857 0.839
Y 0.303 0.603 0.202
Y 0.304 0.607 0.734
Energy 54.09 meV per atom.

O17: a 3.738, b 6.630, c 26.459, α 95.2, β 90.0, γ 106.3
Al 0.701 0.399 0.116
Y 0.748 0.496 0.583
Y 0.236 0.471 0.347
Al 0.476 0.948 0.941
Al 0.897 0.791 0.299
Y 0.123 0.242 0.885
Sr 0.015 0.027 0.157
Y 0.027 0.054 0.632
Y 0.507 0.013 0.391
Y 0.795 0.586 0.965
Y 0.353 0.702 0.067
Al 0.421 0.842 0.547
Y 0.813 0.624 0.459
Y 0.082 0.163 0.025
Y 0.582 0.161 0.764
Y 0.087 0.173 0.503
Y 0.575 0.148 0.269
Sr 0.861 0.720 0.838
Y 0.288 0.573 0.212
Sr 0.306 0.611 0.701
Energy 55.01 meV per atom.

O18: a 3.740, b 6.694, c 26.209, α 93.1, β 90.0, γ 106.2
Al 0.317 0.634 0.874
Y 0.258 0.516 0.412
Sr 0.781 0.563 0.648
Al 0.521 0.041 0.083
Al 0.107 0.213 0.704
Y 0.850 0.700 0.122
Y 0.995 0.991 0.846
Y 0.974 0.949 0.362
Y 0.517 0.035 0.611
Y 0.186 0.372 0.039
Y 0.660 0.321 0.924
Al 0.575 0.149 0.445
Y 0.179 0.358 0.530
Sr 0.922 0.843 0.981
Y 0.423 0.845 0.230
Y 0.913 0.827 0.497
Y 0.440 0.881 0.744
Y 0.122 0.244 0.167
Y 0.714 0.428 0.789
Sr 0.699 0.397 0.292
Energy 56.06 meV per atom.

## Every temperature

Canonical Monte Carlo (mchammer), cooling 16 boxes of 12×6×2 cells with 2304 shared sites, for about 106 kept sweeps at each temperature. Energies are from the lowest ordering in DFT, and ± is the standard error over the boxes. Vibrations are left out. The random limit has 67.32 meV per atom (its height over that ordering's fitted energy varies by ± 1.31 over refits), and an entropy of 0.3861 k per atom, from which the rest is integrated. Its error grows on cooling, and can take it below zero
| T (K) | Energy (meV/atom) | Heat capacity (k per shared site) | Entropy (k/atom) | Free energy (meV/atom) |
| --- | --- | --- | --- | --- |
| 40000 | 66.25 ± 0.05 | 0.000 ± 0.000 | 0.3859 | −1263.94 |
| 16000 | 64.61 ± 0.05 | 0.002 ± 0.000 | 0.3851 | −466.32 |
| 9000 | 62.34 ± 0.04 | 0.009 ± 0.000 | 0.3828 | −234.54 |
| 6000 | 59.27 ± 0.05 | 0.024 ± 0.001 | 0.3778 | −136.09 |
| 4000 | 52.78 ± 0.06 | 0.078 ± 0.005 | 0.3622 | −72.05 |
| 3000 | 43.02 ± 0.09 | 0.230 ± 0.008 | 0.3291 | −42.06 |
| 2634 | 36.20 ± 0.05 | 0.306 ± 0.009 | 0.3009 | −32.10 |
| 2533 | 33.97 ± 0.06 | 0.339 ± 0.009 | 0.2909 | −29.52 |
| 2400 | 30.71 ± 0.06 | 0.365 ± 0.008 | 0.2755 | −26.27 |
| 2330 | 28.95 ± 0.05 | 0.382 ± 0.012 | 0.2669 | −24.64 |
| 2229 | 26.15 ± 0.04 | 0.385 ± 0.010 | 0.2526 | −22.37 |
| 2128 | 23.31 ± 0.06 | 0.399 ± 0.010 | 0.2375 | −20.24 |
| 2000 | 19.85 ± 0.07 | 0.396 ± 0.014 | 0.2180 | −17.73 |
| 1925 | 17.65 ± 0.04 | 0.388 ± 0.010 | 0.2050 | −16.36 |
| 1824 | 15.06 ± 0.05 | 0.363 ± 0.011 | 0.1889 | −14.64 |
| 1700 | 11.72 ± 0.07 | 0.348 ± 0.011 | 0.1669 | −12.74 |
| 1621 | 9.77 ± 0.06 | 0.344 ± 0.013 | 0.1533 | −11.64 |
| 1450 | 5.83 ± 0.06 | 0.284 ± 0.013 | 0.1234 | −9.59 |
| 1200 | 1.43 ± 0.08 | 0.186 ± 0.011 | 0.0845 | −7.31 |
| 1050 | −0.68 ± 0.09 | 0.143 ± 0.012 | 0.0627 | −6.35 |
| 900 | −2.45 ± 0.07 | 0.100 ± 0.008 | 0.0415 | −5.67 |
| 780 | −3.32 ± 0.08 | 0.062 ± 0.007 | 0.0294 | −5.30 |
| 680 | −3.94 ± 0.09 | 0.042 ± 0.007 | 0.0195 | −5.08 |
| 600 | −4.19 ± 0.09 | 0.025 ± 0.003 | 0.0149 | −4.96 |
| 520 | −4.41 ± 0.07 | 0.016 ± 0.004 | 0.0103 | −4.88 |
| 450 | −4.53 ± 0.07 | 0.009 ± 0.002 | 0.0074 | −4.82 |
| 390 | −4.63 ± 0.06 | 0.004 ± 0.001 | 0.0049 | −4.79 |
| 340 | −4.67 ± 0.05 | 0.001 ± 0.000 | 0.0036 | −4.77 |
| 300 | −4.68 ± 0.05 | 0.001 ± 0.000 | 0.0032 | −4.76 |
| 260 | −4.68 ± 0.05 | 0.003 ± 0.001 | 0.0029 | −4.75 |
| 225 | −4.70 ± 0.05 | 0.001 ± 0.000 | 0.0020 | −4.74 |
| 195 | −4.71 ± 0.05 | 0.000 ± 0.000 | 0.0016 | −4.74 |
| 170 | −4.72 ± 0.05 | 0.000 ± 0.000 | 0.0011 | −4.73 |
| 145 | −4.72 ± 0.05 | 0.000 ± 0.000 | 0.0011 | −4.73 |
| 125 | −4.73 ± 0.05 | 0.002 ± 0.002 | 0.0003 | −4.73 |
| 105 | −4.73 ± 0.05 | 0.000 ± 0.000 | 0.0002 | −4.73 |
| 90 | −4.73 ± 0.05 | 0.000 ± 0.000 | 0.0002 | −4.73 |
| 75 | −4.73 ± 0.05 | 0.000 ± 0.000 | 0.0002 | −4.73 |
| 62 | −4.73 ± 0.05 | 0.000 ± 0.000 | 0.0001 | −4.73 |
| 50 | −4.73 ± 0.05 | 0.000 ± 0.000 | 0.0001 | −4.73 |
| 40 | −4.73 ± 0.05 | 0.000 ± 0.000 | 0.0001 | −4.73 |

Order of Sr/Y in those boxes. α is the Warren–Cowley parameter of a shell, with its number of neighbours: negative where unlike neighbours are commoner than by chance. The strongest wave's share of the occupations' variance, and the correlation beyond a quarter of the box along each axis (a root mean square), are near 0 without long-range order. Both leave out the order that comes from each element's preference for kinds of site, which the next table has, so they are also 0 in a crystal that is fully ordered in that way
| T (K) | α at 3.66 Å (10.1) | α at 4.15 Å (0.25) | α at 4.46 Å (0.25) | α at 4.74 Å (0.25) | α at 5.21 Å (5.38) | Strongest wave | Far along a | Far along b | Far along c |
| --- | --- | --- | --- | --- | --- | --- | --- | --- | --- |
| 40000 | 0.002 | −0.013 | −0.002 | −0.020 | 0.001 | 0.024 | 0.02 | 0.02 | 0.03 |
| 16000 | 0.010 | −0.045 | −0.013 | −0.036 | 0.007 | 0.024 | 0.02 | 0.02 | 0.02 |
| 9000 | 0.017 | −0.126 | −0.027 | −0.088 | 0.010 | 0.024 | 0.02 | 0.02 | 0.02 |
| 6000 | 0.033 | −0.191 | −0.017 | −0.145 | 0.029 | 0.024 | 0.02 | 0.02 | 0.02 |
| 4000 | 0.071 | −0.324 | 0.008 | −0.294 | 0.077 | 0.025 | 0.02 | 0.02 | 0.03 |
| 3000 | 0.140 | −0.461 | 0.129 | −0.524 | 0.162 | 0.027 | 0.02 | 0.03 | 0.03 |
| 2634 | 0.198 | −0.495 | 0.247 | −0.698 | 0.222 | 0.029 | 0.03 | 0.03 | 0.03 |
| 2533 | 0.217 | −0.500 | 0.284 | −0.749 | 0.242 | 0.029 | 0.03 | 0.03 | 0.03 |
| 2400 | 0.248 | −0.489 | 0.351 | −0.835 | 0.274 | 0.031 | 0.03 | 0.03 | 0.03 |
| 2330 | 0.264 | −0.483 | 0.388 | −0.885 | 0.288 | 0.032 | 0.03 | 0.03 | 0.03 |
| 2229 | 0.289 | −0.463 | 0.445 | −0.959 | 0.313 | 0.033 | 0.03 | 0.03 | 0.03 |
| 2128 | 0.317 | −0.440 | 0.503 | −1.029 | 0.336 | 0.034 | 0.03 | 0.03 | 0.03 |
| 2000 | 0.351 | −0.392 | 0.577 | −1.113 | 0.365 | 0.036 | 0.03 | 0.03 | 0.03 |
| 1925 | 0.375 | −0.346 | 0.624 | −1.163 | 0.381 | 0.040 | 0.03 | 0.03 | 0.04 |
| 1824 | 0.402 | −0.287 | 0.676 | −1.218 | 0.399 | 0.044 | 0.04 | 0.04 | 0.04 |
| 1700 | 0.440 | −0.156 | 0.738 | −1.262 | 0.418 | 0.056 | 0.05 | 0.05 | 0.05 |
| 1621 | 0.460 | −0.105 | 0.776 | −1.304 | 0.429 | 0.059 | 0.06 | 0.05 | 0.06 |
| 1450 | 0.506 | 0.075 | 0.849 | −1.346 | 0.444 | 0.073 | 0.10 | 0.06 | 0.07 |
| 1200 | 0.554 | 0.305 | 0.928 | −1.403 | 0.451 | 0.086 | 0.13 | 0.08 | 0.08 |
| 1050 | 0.578 | 0.424 | 0.959 | −1.418 | 0.450 | 0.094 | 0.16 | 0.09 | 0.09 |
| 900 | 0.595 | 0.507 | 0.984 | −1.453 | 0.445 | 0.097 | 0.19 | 0.10 | 0.10 |
| 780 | 0.602 | 0.547 | 0.993 | −1.480 | 0.441 | 0.098 | 0.21 | 0.11 | 0.10 |
| 680 | 0.608 | 0.581 | 0.997 | −1.486 | 0.436 | 0.102 | 0.21 | 0.12 | 0.10 |
| 600 | 0.610 | 0.588 | 0.999 | −1.492 | 0.434 | 0.102 | 0.22 | 0.12 | 0.10 |
| 520 | 0.610 | 0.606 | 1.000 | −1.513 | 0.433 | 0.102 | 0.22 | 0.12 | 0.10 |
| 450 | 0.611 | 0.623 | 1.000 | −1.518 | 0.433 | 0.103 | 0.22 | 0.12 | 0.10 |
| 390 | 0.613 | 0.615 | 1.000 | −1.505 | 0.431 | 0.103 | 0.22 | 0.13 | 0.10 |
| 340 | 0.615 | 0.603 | 1.000 | −1.498 | 0.430 | 0.103 | 0.22 | 0.13 | 0.10 |
| 300 | 0.615 | 0.604 | 1.000 | −1.498 | 0.430 | 0.103 | 0.22 | 0.13 | 0.10 |
| 260 | 0.614 | 0.610 | 1.000 | −1.502 | 0.430 | 0.103 | 0.22 | 0.13 | 0.10 |
| 225 | 0.615 | 0.600 | 1.000 | −1.498 | 0.430 | 0.103 | 0.22 | 0.13 | 0.10 |
| 195 | 0.615 | 0.601 | 1.000 | −1.497 | 0.430 | 0.103 | 0.22 | 0.13 | 0.10 |
| 170 | 0.615 | 0.595 | 1.000 | −1.495 | 0.430 | 0.103 | 0.23 | 0.13 | 0.10 |
| 145 | 0.615 | 0.596 | 1.000 | −1.495 | 0.430 | 0.103 | 0.23 | 0.13 | 0.10 |
| 125 | 0.616 | 0.592 | 1.000 | −1.493 | 0.430 | 0.103 | 0.23 | 0.14 | 0.10 |
| 105 | 0.616 | 0.588 | 1.000 | −1.491 | 0.429 | 0.103 | 0.23 | 0.14 | 0.10 |
| 90 | 0.616 | 0.591 | 1.000 | −1.493 | 0.429 | 0.103 | 0.23 | 0.14 | 0.10 |
| 75 | 0.616 | 0.591 | 1.000 | −1.493 | 0.429 | 0.103 | 0.23 | 0.14 | 0.10 |
| 62 | 0.616 | 0.592 | 1.000 | −1.494 | 0.430 | 0.103 | 0.23 | 0.14 | 0.10 |
| 50 | 0.616 | 0.594 | 1.000 | −1.494 | 0.430 | 0.103 | 0.23 | 0.14 | 0.10 |
| 40 | 0.616 | 0.595 | 1.000 | −1.495 | 0.430 | 0.103 | 0.23 | 0.14 | 0.10 |

The three sizes side by side, as 4×4×1 / 12×4×1 / 12×6×2 cells, with about 2667 / 578 / 106 kept sweeps at each temperature. A larger box whose energy stays above a smaller one's may have fallen out of equilibrium, and its entropy is then too high
| T (K) | Energy (meV/atom) | Heat capacity (k per shared site) | Strongest wave of Sr/Y |
| --- | --- | --- | --- |
| 40000 | 66.37 / 66.25 / 66.25 | 0.00 / 0.00 / 0.00 | 0.17 / 0.06 / 0.02 |
| 16000 | 64.85 / 64.65 / 64.61 | 0.00 / 0.00 / 0.00 | 0.17 / 0.06 / 0.02 |
| 9000 | 62.56 / 62.44 / 62.34 | 0.01 / 0.01 / 0.01 | 0.17 / 0.06 / 0.02 |
| 6000 | 59.50 / 59.35 / 59.27 | 0.03 / 0.03 / 0.02 | 0.17 / 0.06 / 0.02 |
| 4000 | 53.30 / 52.91 / 52.78 | 0.08 / 0.08 / 0.08 | 0.17 / 0.07 / 0.03 |
| 3000 | 43.74 / 43.33 / 43.02 | 0.22 / 0.22 / 0.23 | 0.16 / 0.07 / 0.03 |
| 2634 | 36.71 / 36.53 / 36.20 | 0.31 / 0.33 / 0.31 | 0.16 / 0.07 / 0.03 |
| 2533 | 34.61 / 34.15 / 33.97 | 0.35 / 0.34 / 0.34 | 0.16 / 0.07 / 0.03 |
| 2400 | 31.40 / 30.87 / 30.71 | 0.38 / 0.36 / 0.37 | 0.16 / 0.07 / 0.03 |
| 2330 | 29.66 / 29.19 / 28.95 | 0.39 / 0.38 / 0.38 | 0.15 / 0.07 / 0.03 |
| 2229 | 26.71 / 26.48 / 26.15 | 0.40 / 0.39 / 0.39 | 0.15 / 0.07 / 0.03 |
| 2128 | 24.04 / 23.68 / 23.31 | 0.39 / 0.39 / 0.40 | 0.15 / 0.07 / 0.03 |
| 2000 | 20.55 / 20.14 / 19.85 | 0.39 / 0.39 / 0.40 | 0.14 / 0.07 / 0.04 |
| 1925 | 18.53 / 18.22 / 17.65 | 0.39 / 0.39 / 0.39 | 0.14 / 0.07 / 0.04 |
| 1824 | 15.85 / 15.62 / 15.06 | 0.36 / 0.37 / 0.36 | 0.13 / 0.07 / 0.04 |
| 1700 | 12.95 / 12.64 / 11.72 | 0.33 / 0.34 / 0.35 | 0.12 / 0.07 / 0.06 |
| 1621 | 11.10 / 10.87 / 9.77 | 0.31 / 0.32 / 0.34 | 0.12 / 0.07 / 0.06 |
| 1450 | 7.82 / 7.41 / 5.83 | 0.26 / 0.27 / 0.28 | 0.11 / 0.07 / 0.07 |
| 1200 | 4.11 / 3.34 / 1.43 | 0.18 / 0.19 / 0.19 | 0.11 / 0.07 / 0.09 |
| 1050 | 2.50 / 1.52 / −0.68 | 0.14 / 0.16 / 0.14 | 0.11 / 0.08 / 0.09 |
| 900 | 1.24 / 0.03 / −2.45 | 0.12 / 0.13 / 0.10 | 0.13 / 0.09 / 0.10 |
| 780 | 0.05 / −1.01 / −3.32 | 0.14 / 0.09 / 0.06 | 0.15 / 0.09 / 0.10 |
| 680 | −0.86 / −1.55 / −3.94 | 0.14 / 0.06 / 0.04 | 0.18 / 0.09 / 0.10 |
| 600 | −1.63 / −1.96 / −4.19 | 0.09 / 0.05 / 0.02 | 0.19 / 0.10 / 0.10 |
| 520 | −2.00 / −2.26 / −4.41 | 0.04 / 0.04 / 0.02 | 0.20 / 0.10 / 0.10 |
| 450 | −2.08 / −2.46 / −4.53 | 0.02 / 0.02 / 0.01 | 0.20 / 0.10 / 0.10 |
| 390 | −2.16 / −2.57 / −4.63 | 0.00 / 0.02 / 0.00 | 0.20 / 0.10 / 0.10 |
| 340 | −2.17 / −2.66 / −4.67 | 0.00 / 0.01 / 0.00 | 0.21 / 0.10 / 0.10 |
| 300 | −2.16 / −2.69 / −4.68 | 0.00 / 0.01 / 0.00 | 0.20 / 0.10 / 0.10 |
| 260 | −2.17 / −2.72 / −4.68 | 0.00 / 0.00 / 0.00 | 0.21 / 0.10 / 0.10 |
| 225 | −2.17 / −2.73 / −4.70 | 0.00 / 0.01 / 0.00 | 0.21 / 0.10 / 0.10 |
| 195 | −2.17 / −2.73 / −4.71 | 0.00 / 0.00 / 0.00 | 0.21 / 0.10 / 0.10 |
| 170 | −2.17 / −2.74 / −4.72 | 0.00 / 0.00 / 0.00 | 0.21 / 0.10 / 0.10 |
| 145 | −2.17 / −2.74 / −4.72 | 0.00 / 0.00 / 0.00 | 0.21 / 0.10 / 0.10 |
| 125 | −2.17 / −2.74 / −4.73 | 0.00 / 0.00 / 0.00 | 0.21 / 0.10 / 0.10 |
| 105 | −2.17 / −2.74 / −4.73 | 0.00 / 0.00 / 0.00 | 0.21 / 0.10 / 0.10 |
| 90 | −2.17 / −2.74 / −4.73 | 0.00 / 0.00 / 0.00 | 0.21 / 0.10 / 0.10 |
| 75 | −2.17 / −2.75 / −4.73 | 0.00 / 0.00 / 0.00 | 0.21 / 0.10 / 0.10 |
| 62 | −2.17 / −2.75 / −4.73 | 0.00 / 0.00 / 0.00 | 0.21 / 0.10 / 0.10 |
| 50 | −2.17 / −2.75 / −4.73 | 0.00 / 0.00 / 0.00 | 0.21 / 0.10 / 0.10 |
| 40 | −2.17 / −2.75 / −4.73 | 0.00 / 0.00 / 0.00 | 0.21 / 0.10 / 0.10 |
